# HSE06 under pressure for F1-1: Na2Li3In2Cu3Ag2Sn4S2O12

Its self-consistent runs, the preliminary ones and those for corrections included. Energies and band edges depend on the cutoff and k-points, and different programs and functionals share no zero. A gap that is reported also takes in k-points off these meshes
| Program | Functional | Cutoff (eV) | Cell | Å³/atom | k-points | Energy (eV) | Band edges on its mesh (eV) | Pressure (GPa) | Largest force (eV/Å) |
| --- | --- | --- | --- | --- | --- | --- | --- | --- | --- |
| Our DFT code | r2scan+rvv10 | 500 | Na2Li3Ag2Cu3In2Sn4O12S2 | 14.093 | 50 | −82693.79986 | 9.1514 9.8823 | −0.092 | 0.0019 |
| Our DFT code | r2scan+rvv10 | 500 | Na2Li3Ag2Cu3In2Sn4O12S2 | 14.235 | 50 | −82693.77454 | 8.9864 9.7276 | −0.954 | 0.0016 |
| Our DFT code | r2scan+rvv10 | 500 | Na2Li3Ag2Cu3In2Sn4O12S2 | 14.235 | 50 | −82693.78461 | 9.0083 9.7125 | −0.716 | 0.0010 |
| Our DFT code | r2scan+rvv10 | 500 | Na2Li3Ag2Cu3In2Sn4O12S2 | 14.235 | 50 | −82693.77932 | 9.0264 9.7271 | −0.931 | 0.0015 |
| Our DFT code | r2scan+rvv10 | 500 | Na2Li3Ag2Cu3In2Sn4O12S2 | 14.093 | 50 | −82693.79185 | 9.1382 9.8827 | 0.000 | 0.0010 |
| Our DFT code | r2scan+rvv10 | 500 | Na2Li3Ag2Cu3In2Sn4O12S2 | 14.093 | 50 | −82693.78914 | 9.1401 9.8839 | −0.059 | 0.0010 |
| Our DFT code | r2scan+rvv10 | 500 | Na2Li3Ag2Cu3In2Sn4O12S2 | 14.093 | 50 | −82693.79203 | 9.1387 9.8822 | −0.069 | 0.0011 |
| Our DFT code | r2scan+rvv10 | 500 | Na2Li3Ag2Cu3In2Sn4O12S2 | 13.814 | 50 | −82693.76354 | 9.4503 10.2123 | 1.492 | 0.0023 |
| Our DFT code | r2scan+rvv10 | 500 | Na2Li3Ag2Cu3In2Sn4O12S2 | 14.378 | 50 | −82693.75667 | 8.8592 9.5610 | −1.517 | 0.0003 |
| Our DFT code | hse06 | 500 | Na2Li3Ag2Cu3In2Sn4O12S2 | 14.093 | 12 | −82583.76911 | 8.8961 10.0503 |  |  |
| Our DFT code | hse06 (U for its start only) | 500 | Na2Li3Ag2Cu3In2Sn4O12S2 | 14.093 | 12 | −82583.77169 | 8.8960 10.0504 |  |  |
| Our DFT code | r2scan+rvv10 | 500 | Na2Li3Ag2Cu3In2Sn4O12S2 | 13.814 | 28 | −82693.76358 | 9.4503 10.2123 |  |  |
| Our DFT code | r2scan+rvv10 | 500 | Na2Li3Ag2Cu3In2Sn4O12S2 | 14.093 | 28 | −82693.79981 | 9.1515 9.8823 |  |  |
| Our DFT code | r2scan+rvv10 | 500 | Na2Li3Ag2Cu3In2Sn4O12S2 | 14.378 | 28 | −82693.75659 | 8.8593 9.5610 |  |  |
| Our DFT code | hse06 | 500 | Na2Li3Ag2Cu3In2Sn4O12S2 | 13.814 | 12 | −82583.64571 | 9.1989 10.3701 |  |  |
| Our DFT code | hse06 | 500 | Na2Li3Ag2Cu3In2Sn4O12S2 | 14.093 | 12 | −82583.77217 | 8.9029 10.0413 |  |  |
| Our DFT code | hse06 | 500 | Na2Li3Ag2Cu3In2Sn4O12S2 | 14.378 | 12 | −82583.81837 | 8.6135 9.7214 |  |  |
